# Charges and bonding: Sc2SnI8, polymorph S7

Calculated with VASP (r²SCAN+rVV10, r²SCAN and HSE06).

The nominal charges in Sc2SnI8 are Sc +3, Sn +2 and I -1.

Charges and bonding of Sc2SnI8 in polymorph S7
Structure: S7 (P-1), 44 atoms
Method: Bader basins of the density in r²SCAN with rVV10, by critic2

Bader charges (e) and basin volumes (Å³), as each element's mean (± is the change with lighter settings and to HSE06, and at least 0.01)
Sc: +1.78 ± 0.05, nominal charge +3, volume 11.6
Sn: +0.96 ± 0.03, nominal charge +2, volume 25.2
I: -0.57 ± 0.02, nominal charge -1, volume 48.3, sites from -0.60 to -0.52
Nominal charges are assumed with the formula, for every polymorph alike, and need not be this structure's oxidation states

Hirshfeld charges (e), as each element's mean
Sc +0.29, Sn +0.26, I -0.10

Least density on the line between neighbours (e/Å³), as a mean, with their mean distance and the ELF there
Sc–I: 0.26 at 2.89 Å, ELF 0.25
Sn–I: 0.21 at 3.17 Å, ELF 0.36

Range of the smooth density's electrostatic energy at the nuclei, among each element's sites (eV; not core levels: no exchange, correlation or one-centre terms)
Sc 0.11, Sn 0.01, I 0.25

Wall time and hardware
Rough PBE steps, only to start the orbitals (for the charges), in VASP at 600 eV, 44 atoms of S7 (P-1), 4 k-points, 224 bands: 801 s on 16 CPU cores (Intel(R) Xeon(R) Processor @ 2.80GHz)
r²SCAN+rVV10, self-consistent (for the charges), in VASP at 600 eV, 44 atoms of S7 (P-1), 4 k-points, 224 bands: 1395 s on 16 CPU cores (Intel(R) Xeon(R) Processor @ 2.80GHz)
r²SCAN+rVV10, ELF of converged orbitals (for the charges), in VASP at 600 eV, 44 atoms of S7 (P-1), 4 k-points, 224 bands: 28 s on 16 CPU cores (Intel(R) Xeon(R) Processor @ 2.80GHz)
Rough PBE steps, only to start the orbitals (for the charges' error bars), in VASP at 500 eV, 44 atoms of S7 (P-1), 2 k-points, 224 bands: 265 s on 16 CPU cores (AMD EPYC)
r²SCAN, self-consistent (for the charges' error bars), in VASP at 500 eV, 44 atoms of S7 (P-1), 2 k-points, 224 bands: 247 s on 16 CPU cores (AMD EPYC)
HSE06, self-consistent from converged r²SCAN orbitals (for the charges' error bars), in VASP at 500 eV, 44 atoms of S7 (P-1), 2 k-points, 232 bands: 1582 s on 16 CPU cores (AMD EPYC)
Bader basins in critic2, 44 atoms of S7 (P-1), grid 108×240×250: 25.4 s with 16 CPU threads (Intel(R) Xeon(R) Processor @ 2.80GHz)
Hirshfeld charges in critic2, 44 atoms of S7 (P-1), grid 108×240×250: 34.1 s with 16 CPU threads (Intel(R) Xeon(R) Processor @ 2.80GHz)
